# Phonons of S in DFT: SbWS4F

Calculated with VASP (r²SCAN+rVV10) and phonopy.

## The displacements

| Run | Atom | Displacement (Å) | Energy above the undisplaced cell (meV) | Restoring force over displacement (eV/Å²) | Electronic steps |
| --- | --- | --- | --- | --- | --- |
| 1 | S 1 | 0.0000 −0.0200 0.0000 | 2.38 | 12.154 | 10 |
| 2 | S 1 | 0.0000 −0.0093 0.0177 | 1.67 | 7.963 | 10 |
| 3 | S 1 | −0.0185 −0.0076 0.0000 | 2.68 | 9.777 | 10 |
| 4 | S 25 | 0.0000 −0.0200 0.0000 | 1.25 | 4.263 | 10 |
| 5 | S 25 | 0.0000 −0.0093 0.0177 | 2.17 | 12.457 | 10 |
| 6 | S 25 | −0.0185 −0.0076 0.0000 | 1.66 | 10.741 | 10 |
| 7 | S 49 | 0.0000 −0.0200 0.0000 | 2.10 | 11.864 | 10 |
| 8 | S 49 | 0.0000 −0.0093 0.0177 | 2.29 | 10.995 | 10 |
| 9 | S 49 | −0.0185 −0.0076 0.0000 | 0.95 | 4.140 | 10 |
| 10 | S 73 | 0.0000 −0.0200 0.0000 | 2.08 | 8.918 | 10 |
| 11 | S 73 | 0.0000 −0.0093 0.0177 | 1.37 | 4.618 | 10 |
| 12 | S 73 | −0.0185 −0.0076 0.0000 | 2.20 | 11.963 | 10 |
| 13 | S 1 | 0.0000 0.0200 0.0000 | 2.71 | 13.318 | 10 |
| 14 | S 1 | 0.0000 0.0093 −0.0177 | 1.46 | 7.722 | 10 |
| 15 | S 1 | 0.0185 0.0076 0.0000 | 1.17 | 9.496 | 10 |
| 16 | S 25 | 0.0000 0.0200 0.0000 | 0.46 | 4.277 | 10 |
| 17 | S 25 | 0.0000 0.0093 −0.0177 | 2.69 | 11.843 | 10 |
| 18 | S 25 | 0.0185 0.0076 0.0000 | 2.74 | 11.251 | 10 |
| 19 | S 49 | 0.0000 0.0200 0.0000 | 2.75 | 12.394 | 10 |
| 20 | S 49 | 0.0000 0.0093 −0.0177 | 2.30 | 11.943 | 10 |
| 21 | S 49 | 0.0185 0.0076 0.0000 | 0.72 | 4.187 | 10 |
| 22 | S 73 | 0.0000 0.0200 0.0000 | 1.41 | 8.570 | 10 |
| 23 | S 73 | 0.0000 0.0093 −0.0177 | 0.47 | 4.538 | 10 |
| 24 | S 73 | 0.0185 0.0076 0.0000 | 2.81 | 13.098 | 10 |

## The run that the report quotes

```
DAV:   4    -0.751072461158E+03    0.42825E-02   -0.47419E-02   864   0.315E-01    0.315E-01
DAV:   5    -0.751072574349E+03   -0.11319E-03   -0.36026E-03  1024   0.863E-02    0.217E-01
DAV:   6    -0.751072589015E+03   -0.14667E-04   -0.36400E-04   896   0.300E-02    0.654E-02
DAV:   7    -0.751072638315E+03   -0.49299E-04   -0.11565E-04   864   0.168E-02    0.260E-02
DAV:   8    -0.751072631281E+03    0.70333E-05   -0.16094E-05   864   0.629E-03    0.820E-03
DAV:   9    -0.751072635941E+03   -0.46596E-05   -0.42056E-06   504   0.330E-03    0.388E-03
DAV:  10    -0.751072635121E+03    0.82007E-06   -0.12164E-06   496   0.201E-03
   1 F= -.75107264E+03 E0= -.75107264E+03  d E =-.527463E-13
```

```
  FREE ENERGIE OF THE ION-ELECTRON SYSTEM (eV)
  ---------------------------------------------------
  free  energy   TOTEN  =      -751.07263512 eV

  energy  without entropy=     -751.07263512  energy(sigma->0) =     -751.07263512
 POSITION                                       TOTAL-FORCE (eV/Angst)
 -----------------------------------------------------------------------------------
    -13.13406    -10.52360      7.91099         0.023955     -0.271316     -0.030814
     -7.96216    -16.90345      7.91099         0.041894     -0.004691     -0.007461
     -2.79026    -10.54360      7.91099         0.041959     -0.004688     -0.007642
    -13.13405     -8.53596      4.27493         0.042191      0.005462      0.006285
     -7.96215    -14.89581      4.27493         0.041938      0.004943      0.007545
     -2.79026     -8.53596      4.27493         0.041955      0.004949      0.007538
    -12.72542    -10.54360      4.27493        -0.041607     -0.005414      0.007806
     -7.55353    -16.90345      4.27493        -0.041929     -0.005099      0.007711
     -2.38163    -10.54360      4.27493        -0.041947     -0.005258      0.007767
    -12.72543    -21.25566      7.91099        -0.058302      0.222780     -0.021184
     -7.55353    -14.89581      7.91099        -0.041882      0.005034     -0.007680
     -2.38164     -8.53596      7.91099        -0.042059      0.004959     -0.007695
    -10.13948    -11.71587     10.36790        -0.042821      0.004661      0.006845
     -4.96758    -18.07572     10.36790        -0.041866      0.004742      0.007607
    -15.31137    -18.07572     10.36790        -0.041727      0.005172      0.007659
    -15.31138    -13.72352      1.81803        -0.041819     -0.005084     -0.007661
    -10.13948     -7.36367      1.81803        -0.041940     -0.004944     -0.007540
     -4.96759    -13.72352      1.81803        -0.042000     -0.004963     -0.007537
     -0.20432     -5.35602      1.81803         0.041902      0.005122     -0.007608
    -10.54811     -5.35602      1.81803         0.042052      0.005125     -0.007640
     -5.37621    -11.71587      1.81803         0.042021      0.005187     -0.007742
    -10.54810    -13.72352     10.36790         0.042092     -0.005784      0.007672
     -5.37621    -20.08337     10.36790         0.041881     -0.004938      0.007591
     -0.20431    -13.72352     10.36790         0.042457     -0.005804      0.006876
    -14.68074    -10.91855      9.21422        -0.050128      0.040962      0.047065
     -9.50884    -17.27840      9.21422        -0.035407      0.019609      0.027053
     -4.33695    -10.91855      9.21422        -0.035546      0.019576      0.027093
    -14.68073     -8.16100      2.97171        -0.036085     -0.019579     -0.026923
     -9.50884    -14.52085      2.97171        -0.035470     -0.019958     -0.026803
     -4.33694     -8.16100      2.97171        -0.035550     -0.019962     -0.026921
    -11.17874    -10.91855      2.97171         0.035509      0.019632     -0.026706
     -6.00685     -4.55870      2.97171         0.035414      0.019655     -0.026897
     -0.83495    -10.91855      2.97171         0.035413      0.019700     -0.026645
    -11.17875    -20.88070      9.21422         0.081441     -0.006805      0.066045
     -6.00685    -14.52085      9.21422         0.035520     -0.019848      0.027042
     -0.83496     -8.16100      9.21422         0.035822     -0.019534      0.027017
     -8.59279    -11.34092      9.06467         0.035515     -0.019073     -0.027258
     -3.42090    -17.70077      9.06467         0.035643     -0.019410     -0.026984
    -13.76469    -17.70077      9.06467         0.035227     -0.018970     -0.026709
    -13.76470    -14.09847      3.12125         0.035547      0.020115      0.026378
     -8.59280     -7.73862      3.12125         0.035388      0.020035      0.026768
     -3.42090    -14.09847      3.12125         0.035541      0.020049      0.026933
     -1.75100     -4.98107      3.12125        -0.035470     -0.019580      0.026852
    -12.09479    -17.70077      3.12125        -0.035419     -0.019620      0.026716
     -6.92289    -11.34092      3.12125        -0.035440     -0.019737      0.026946
    -12.09478    -14.09847      9.06467        -0.035173      0.022562     -0.027507
     -6.92289     -7.73862      9.06467        -0.035612      0.019759     -0.026988
     -1.75099    -14.09847      9.06467        -0.036193      0.020049     -0.027027
    -13.87678    -11.55469     10.99399         0.020077     -0.006612     -0.030111
     -8.70489    -17.91454     10.99399         0.012496     -0.014879     -0.011194
     -3.53299    -11.55469     10.99399         0.012644     -0.014769     -0.010968
     -3.53299     -7.52485      1.19194         0.012443      0.014848      0.010915
    -13.87679     -7.52485      1.19194         0.012890      0.014526      0.010982
     -8.70489    -13.88470      1.19194         0.012599      0.014744      0.010806
    -11.98270    -11.55469      1.19194        -0.012977     -0.014885      0.010655
     -6.81080     -5.19484      1.19194        -0.012655     -0.014850      0.010869
     -1.63891    -11.55469      1.19194        -0.012779     -0.014592      0.010728
     -6.81080    -13.88470     10.99399        -0.012654      0.014993     -0.010788
     -1.63890     -7.52485     10.99399        -0.012771      0.015026     -0.010661
    -11.98269    -20.24455     10.99399        -0.011603      0.013714     -0.015067
     -9.39675    -10.70479      7.28491        -0.011760      0.014461      0.011067
     -4.22485    -17.06464      7.28491        -0.012631      0.014745      0.011006
    -14.56865    -17.06464      7.28491        -0.012500      0.014515      0.010971
    -14.56864    -14.73462      4.90102        -0.012049     -0.012923     -0.010237
     -9.39675     -8.37477      4.90102        -0.012241     -0.014930     -0.010999
     -4.22485    -14.73462      4.90102        -0.012556     -0.014822     -0.010839
     -0.94704     -4.34494      4.90102         0.012546      0.015126     -0.010958
    -11.29083    -17.06464      4.90102         0.012162      0.014245     -0.010690
     -6.11894    -10.70479      4.90102         0.012741      0.014877     -0.010893
    -11.29084    -14.73462      7.28491         0.012915     -0.015082      0.010603
     -6.11894     -8.37477      7.28491         0.012640     -0.015003      0.010751
     -0.94705    -14.73462      7.28491         0.012810     -0.014778      0.011619
    -13.85535    -16.34654      0.13335        -0.024977      0.013195     -0.012873
     -8.68345     -9.98669      0.13335        -0.018678      0.015825     -0.016829
     -3.51156     -3.62684      0.13335        -0.018705      0.015813     -0.016860
     -8.68345    -21.81256     12.05258        -0.018748     -0.015552      0.016787
     -3.51156    -15.45271     12.05258        -0.018642     -0.015597      0.017062
    -13.85535    -15.45271     12.05258        -0.018879     -0.015659      0.016898
    -12.00413    -16.34654     12.05258         0.018788      0.015915      0.016742
     -6.83223     -9.98669     12.05258         0.018604      0.015717      0.016884
     -1.66034    -16.34654     12.05258         0.018412      0.015615      0.016559
     -1.66034     -2.73301      0.13335         0.018534     -0.015495     -0.016860
    -12.00413    -15.45271      0.13335         0.018119     -0.014689     -0.021497
     -6.83223     -9.09286      0.13335         0.018520     -0.015445     -0.016842
     -9.41818    -12.27278      5.95961         0.018101     -0.015718      0.016941
     -4.24629     -5.91293      5.95961         0.018675     -0.015791      0.016830
    -14.59008    -18.63263      5.95961         0.018059     -0.015278      0.016314
    -14.59008    -13.16662      6.22631         0.019625      0.017480     -0.013446
     -9.41818    -19.52647      6.22631         0.018931      0.015302     -0.016831
     -4.24629    -13.16662      6.22631         0.018892      0.015591     -0.016878
     -0.92561     -5.91293      6.22631        -0.018540     -0.015953     -0.017225
    -11.26940    -18.63263      6.22631        -0.018003     -0.014538     -0.016616
     -6.09751    -12.27278      6.22631        -0.018721     -0.015763     -0.016833
    -11.26940    -13.16662      5.95961        -0.019046      0.016285      0.018417
     -6.09751     -6.80677      5.95961        -0.018532      0.015409      0.016861
     -0.92561    -13.16662      5.95961        -0.018465      0.015855      0.016491
 -----------------------------------------------------------------------------------
    total drift:                                0.000048     -0.000114     -0.000100
```

## Frequencies at the wave vectors that the supercell holds, in THz

(−0.333, 0.333, −0.333): 0.83 0.90 1.16 1.16 1.17 1.26 1.31 1.35 1.39 1.45 1.53 1.57 1.72 1.74 1.74 1.77 1.79 1.90 1.96 2.02 2.02 2.05 2.30 2.39 2.41 2.53 2.62 2.62 2.63 2.71 2.73 2.88 4.27 4.34 4.51 4.56 4.56 4.57 4.73 4.79 5.60 5.70 5.71 5.81 5.86 5.93 5.98 6.08 6.53 6.56 6.67 6.73 7.07 7.08 7.11 7.17 7.26 7.36 7.54 7.56 7.61 7.70 7.73 7.74 11.07 11.09 11.10 11.10 11.97 11.98 12.01 12.01 12.10 12.11 12.12 12.18 13.77 13.79 13.82 13.83 13.84 13.86 13.87 13.88 14.00 14.00 14.01 14.03 14.09 14.10 14.16 14.18 14.28 14.28 14.32 14.34
